# A search for the first reaction for F1-1: Ba3Sr2PbSe6O18

Its self-consistent runs, the preliminary ones and those for corrections included. Energies and band edges depend on the cutoff and k-points, and different programs and functionals share no zero
| Program | Functional | Cutoff (eV) | Cell | Å³/atom | k-points | Energy (eV) | Pressure (GPa) | Largest force (eV/Å) |
| --- | --- | --- | --- | --- | --- | --- | --- | --- |
| VASP | r2scan+rvv10 (spin) | 500 | Ba2Se2O6 | 17.486 | 12 | −138.80840 |  | 0.0664 |
| VASP | r2scan+rvv10 | 600 | Ba2Se2O6 | 17.115 | 11 | −138.82769 | 0.032 | 0.0084 |
| VASP | r2scan+rvv10 | 600 | Ba2Se2O6 | 17.115 | 42 | −138.82790 | 0.006 | 0.0078 |
| VASP | r2scan+rvv10 (spin) | 500 | Pb2Se2O6 | 15.970 | 14 | −185.67066 |  | 0.1150 |
| VASP | r2scan+rvv10 | 600 | Pb2Se2O6 | 15.567 | 11 | −185.69575 | 0.042 | 0.0100 |
| VASP | r2scan+rvv10 | 600 | Pb2Se2O6 | 15.567 | 48 | −185.69539 | 0.017 | 0.0103 |
| VASP | r2scan+rvv10 (spin) | 500 | Sr2Se2O6 | 15.346 | 14 | −123.10687 |  | 0.1273 |
| VASP | r2scan+rvv10 | 600 | Sr2Se2O6 | 15.009 | 11 | −123.12702 | −0.009 | 0.0089 |
| VASP | r2scan+rvv10 | 600 | Sr2Se2O6 | 15.009 | 48 | −123.12686 | −0.021 | 0.0090 |
| VASP | r2scan+rvv10 (spin) | 500 | Sr4Ti3O10 | 12.629 | 6 | −239.85817 |  | 0.1209 |
| VASP | r2scan+rvv10 | 600 | Sr4Ti3O10 | 12.515 | 6 | −239.90950 | 0.062 | 0.0112 |
| VASP | r2scan+rvv10 | 600 | Sr4Ti3O10 | 12.515 | 21 | −239.91451 | 0.033 | 0.0123 |
| VASP | r2scan+rvv10 (spin) | 500 | Sr3Ti6O15 | 12.207 | 9 | −317.57093 |  | 0.1119 |
| VASP | r2scan+rvv10 | 600 | Sr3Ti6O15 | 12.085 | 6 | −317.65972 | 0.056 | 0.0210 |
| VASP | r2scan+rvv10 | 600 | Sr3Ti6O15 | 12.085 | 29 | −317.66155 | 0.043 | 0.0216 |
| VASP | r2scan+rvv10 (spin) | 500 | Sr2Ti2O6 | 11.924 | 12 | −138.81966 |  | 0.0113 |
| VASP | r2scan+rvv10 | 600 | Sr2Ti2O6 | 11.824 | 6 | −138.82497 | 0.016 | 0.0024 |
| VASP | r2scan+rvv10 | 600 | Sr2Ti2O6 | 11.824 | 27 | −138.84486 | −0.047 | 0.0079 |
| VASP | r2scan+rvv10 (spin) | 500 | Sr1Ti1O3 | 11.953 | 10 | −69.40312 |  | 0.0000 |
| VASP | r2scan+rvv10 | 600 | Sr1Ti1O3 | 11.838 | 8 | −69.41025 | 0.042 | 0.0000 |
| VASP | r2scan+rvv10 | 600 | Sr1Ti1O3 | 11.838 | 28 | −69.42068 | −0.004 | 0.0000 |
| VASP | r2scan+rvv10 (spin) | 500 | Sr4Ti4O12 | 11.917 | 10 | −277.63414 |  | 0.0083 |
| VASP | r2scan+rvv10 | 600 | Sr4Ti4O12 | 11.824 | 8 | −277.65443 | 0.029 | 0.0086 |
| VASP | r2scan+rvv10 | 600 | Sr4Ti4O12 | 11.824 | 26 | −277.68854 | 0.001 | 0.0086 |
| VASP | r2scan+rvv10 (spin) | 500 | Ti1Pb1O3 | 12.962 | 18 | −100.78995 |  | 0.0563 |
| VASP | r2scan+rvv10 | 600 | Ti1Pb1O3 | 12.677 | 12 | −100.80931 | 0.112 | 0.0247 |
| VASP | r2scan+rvv10 | 600 | Ti1Pb1O3 | 12.677 | 45 | −100.81007 | 0.180 | 0.0239 |
| VASP | r2scan+rvv10 (spin) | 500 | Ba1Sr7Ti8O24 | 12.015 | 4 | −562.77573 |  | 0.0576 |
| VASP | r2scan+rvv10 | 600 | Ba1Sr7Ti8O24 | 11.938 | 4 | −562.75935 | 0.034 | 0.0023 |
| VASP | r2scan+rvv10 | 600 | Ba1Sr7Ti8O24 | 11.938 | 8 | −562.88928 | −0.012 | 0.0018 |
| VASP | r2scan+rvv10 (spin) | 500 | Sr4Se4O12 | 15.347 | 8 | −246.23506 |  | 0.1418 |
| VASP | r2scan+rvv10 | 600 | Sr4Se4O12 | 15.021 | 6 | −246.24660 | −0.024 | 0.0101 |
| VASP | r2scan+rvv10 | 600 | Sr4Se4O12 | 15.021 | 22 | −246.25183 | −0.007 | 0.0173 |
| VASP | r2scan+rvv10 (spin) | 500 | Ba1Sr4Ti5O15 | 12.083 | 6 | −354.57103 |  | 0.0475 |
| VASP | r2scan+rvv10 | 600 | Ba1Sr4Ti5O15 | 11.997 | 6 | −354.59564 | 0.036 | 0.0029 |
| VASP | r2scan+rvv10 | 600 | Ba1Sr4Ti5O15 | 11.997 | 15 | −354.65479 | 0.015 | 0.0066 |
| VASP | r2scan+rvv10 (spin) | 500 | Sr1Pb3Ti4O12 | 12.659 | 12 | −371.70606 |  | 0.1254 |
| VASP | r2scan+rvv10 | 600 | Sr1Pb3Ti4O12 | 12.371 | 7 | −371.78442 | 0.036 | 0.0071 |
| VASP | r2scan+rvv10 | 600 | Sr1Pb3Ti4O12 | 12.371 | 24 | −371.78754 | 0.127 | 0.0056 |
